# Powder patterns and thermal motion: Sr6Eu3Mn2CoCl24, polymorph F1

DFT here is VASP in r²SCAN+rVV10.

The nominal charges in Sr6Eu3Mn2CoCl24 are Sr +2, Eu +2, Mn +2, Co +2 and Cl -1.

Conventional cell of ordering F1-161 at 300 K, from DFT's static cell and the learned potential's expansion by zero-point and thermal motion together
Polymorph F1 is an ensemble of orderings. Patterns were simulated for ordering F1-161 (P1, 36 atoms) and ordering F1-895 (P1, 36 atoms), which stand for 64% and 13% of its weight at 300 K, each for itself and for any uncalculated orderings that are assigned to it. The drawn pattern is their sum with those weights. Each is a periodic ordering, so disorder within a crystal isn't included. The tables here are for ordering F1-161 alone.
| Space group | a (Å) | b | c | α (°) | β | γ |
| --- | --- | --- | --- | --- | --- | --- |
| P1 | 6.901 | 8.570 | 18.137 | 82.2 | 79.0 | 66.3 |

Its highest X-ray peaks from 2θ = 3.1° to 70°, simulated for a wavelength of 1.5406 Å and lines 0.12° wide, each given by the reflection that adds the most at its top, and how far the learned potential's own cell would shift that
| h k l | d (Å) | 2θ (°) | Peak's height (highest = 100) | Shift in 2θ (°) |
| --- | --- | --- | --- | --- |
| 0 0 1 | 17.768 | 4.97 | 30 | −0.03 |
| 1 2 2 | 3.992 | 22.25 | 97 | 0.09 |
| 1 0 4 | 3.907 | 22.74 | 100 | −0.13 |
| 2 3 −1 | 2.456 | 36.56 | 58 | −0.03 |
| 2 2 6 | 2.392 | 37.58 | 53 | −0.04 |
| 0 1 −7 | 2.369 | 37.95 | 26 | −0.33 |

Mean square displacements in ordering F1-161 at 300 K, in the learned potential (Å²)
| Cl | Mn | Co | Sr | Eu |
| --- | --- | --- | --- | --- |
| 0.0182 | 0.0157 | 0.0175 | 0.0149 | 0.0137 |

Limits and warnings
Texture, absorption, anomalous scattering and diffuse scattering are left out.
Each ordering is periodic, so lines that come only from its order would be weaker, broader or absent in a disordered sample.
The neutron pattern is the nuclei's alone, with no magnetic lines.
Neutrons are strongly absorbed by natural Eu, and that absorption is left out.
In ordering F1-161 48% of the rms force at 600 K isn't harmonic, so its values at that temperature and above are rough.
For Mn in ordering F1-161 45% of the rms force isn't harmonic at 300 K, so that element's motion is rough from there.
In ordering F1-895 50% of the rms force at 600 K isn't harmonic, so its values at that temperature and above are rough.
For Mn in ordering F1-895 50% of the rms force isn't harmonic at 300 K, so that element's motion is rough from there.
No separate long-range electric term is added to the phonons, so the splitting of longitudinal from transverse optical modes is missing at Γ and rough near it.
Fluorescence from Co and Mn would raise the background at this wavelength (copper Kα₁).


DFT did not finish relaxing ordering F1-161, so its peaks' angles, and their shifts in the learned potential's cell, are for a
  cell that isn't at DFT's minimum.